# A swap for F1-1: KRbAgSn3F9

Its self-consistent runs, the preliminary ones and those for corrections included. Energies and band edges depend on the cutoff and k-points, and different programs and functionals share no zero. A gap that is reported also takes in k-points off these meshes
| Program | Functional | Cutoff (eV) | Cell | Å³/atom | k-points | Energy (eV) | Band edges on its mesh (eV) | Pressure (GPa) | Largest force (eV/Å) |
| --- | --- | --- | --- | --- | --- | --- | --- | --- | --- |
| Our DFT code | r2scan+rvv10 | 500 | Rb2K2Ag2Sn6F18 | 18.292 | 10 | −75652.83377 | 4.6357 7.3091 | −0.236 | 0.0870 |
| Our DFT code | r2scan+rvv10 | 500 | Rb2K2Ag2Sn6F18 | 18.201 | 10 | −75652.83923 | 4.6837 7.3559 | −0.005 | 0.0040 |
| Our DFT code | r2scan+rvv10 | 500 | Rb2K2Ag2Sn6F18 | 18.201 | 38 | −75652.84052 | 4.7331 7.3556 | −0.006 | 0.0040 |
| Our DFT code | r2scan+rvv10 | 500 | Rb6K6Ag6Sn18F54 | 18.201 | 6 | −226958.39125 | 4.7345 7.3453 | 0.063 | 0.0049 |
| Our DFT code | r2scan+rvv10 (spin) | 500 | Rb6K6Ag6Sn18F54 | 18.201 | 6 | −226958.39125 | 4.7345 7.3453 | 0.063 | 0.0049 |
| Our DFT code | r2scan+rvv10 | 500 | Rb6K6Ag6Sn18F54 | 18.201 | 6 | −226958.40333 | 4.7462 7.3450 | 0.068 | 0.0095 |
| Our DFT code | r2scan+rvv10 (spin) | 500 | Rb6K6Ag6Sn18F54 | 18.201 | 6 | −226958.40333 | 4.7462 7.3450 | 0.068 | 0.0095 |
| Our DFT code | r2scan+rvv10 | 500 | Rb6K6Ag6Sn18F54 | 18.201 | 6 | −226958.40517 | 4.7452 7.3420 | 0.059 | 0.0094 |
| Our DFT code | r2scan+rvv10 (spin) | 500 | Rb6K6Ag6Sn18F54 | 18.201 | 6 | −226958.40517 | 4.7452 7.3420 | 0.059 | 0.0094 |
| Our DFT code | r2scan+rvv10 | 500 | Rb2K2Ag2Sn6F18 | 18.201 | 28 | −75652.84049 | 4.7137 7.3556 | −0.006 | 0.0040 |
| Our DFT code | r2scan+rvv10 | 500 | Rb2K2Ag2Sn6F18 | 18.201 | 10 | −75652.83923 | 4.6837 7.3558 |  |  |
| Our DFT code | r2scan+rvv10 | 500 | Rb2K2Ag2Sn6F18 | 18.201 | 14 | −75652.84052 | 4.7161 7.3556 | −0.006 | 0.0040 |
| Our DFT code | r2scan+rvv10 | 500 | Rb6K6Ag6Sn18F54 | 18.201 | 10 | −226958.40513 | 4.7440 7.3420 | 0.059 | 0.0094 |
| Our DFT code | r2scan+rvv10 | 500 | Rb6K6Ag6Sn18F54 | 18.201 | 10 | −226958.40329 | 4.7448 7.3450 | 0.068 | 0.0095 |
| Our DFT code | r2scan+rvv10 | 500 | Rb6K6Ag6Sn18F54 | 18.201 | 10 | −226958.39122 | 4.7324 7.3454 | 0.063 | 0.0049 |
| Our DFT code | r2scan+rvv10 | 500 | Rb6K6Ag6Sn18F54 | 18.201 | 6 | −226958.50674 | 4.7382 7.3332 | 0.004 | 0.0083 |
| Our DFT code | r2scan+rvv10 | 500 | Rb6K6Ag6Sn18F54 | 18.201 | 10 | −226958.50671 | 4.7357 7.3332 | 0.004 | 0.0084 |
